# Inelastic neutron scattering: KRbNb3TlO9, polymorph S1401

The nominal charges in KRbNb3TlO9 are K +1, Rb +1, Nb +5, Tl +1 and O -2.

Inelastic neutron scattering of polymorph S1401: peaks of a powder's coherent one-phonon spectrum at 20 K, from the learned potential's phonons, averaged over Q from 2 to 10 1/Å
A peak is a bin, 1.30 meV wide, that stands over three combined standard errors above the dip between it and any higher one. The search starts after the first bin that lies wholly above 0.1 THz, and at most the ten highest are listed. The spectrum is highest at 1.9 meV, with S = 0.3027 ±0.0061, but that bin doesn't pass this test, so the table omits it.
| Energy (meV) | THz | S (fm² per meV and atom) | Standard error of S over ten batches of directions |
| --- | --- | --- | --- |
| 22.7 | 5.48 | 0.0862 | ±0.0012 |
| 27.9 | 6.74 | 0.0822 | ±0.0010 |
| 33.0 | 7.99 | 0.0570 | ±0.0008 |
| 38.2 | 9.24 | 0.0399 | ±0.0011 |
| 42.1 | 10.18 | 0.0265 | ±0.0011 |
| 46.0 | 11.12 | 0.0273 | ±0.0007 |
| 55.1 | 13.32 | 0.0385 | ±0.0006 |
| 57.7 | 13.94 | 0.0278 | ±0.0006 |
| 65.4 | 15.82 | 0.0174 | ±0.0005 |
| 104.3 | 25.22 | 0.0157 | ±0.0002 |

Limits and warnings
The bars cover the sampling alone. Incoherent scattering, absorption, scattering by several phonons and the modes' widths are left out, as is which Q and E an instrument can reach.
With the force constants interpolated between the supercell's own wave vectors, S1401 has imaginary modes down to 0.27i THz, which are left out of any sum that meets them. At q = (1/8, 0, 1/8) in the conventional cell's reciprocal axes, interpolation gives 0.27i THz, and a supercell that holds that wave vector gives 0.27 THz. So that mode is an artefact of the interpolation.
For Tl in S1401 63% of the rms force isn't harmonic at 300 K, so that element's motion is rough from there.
No separate long-range electric term is added to the phonons, so the splitting of longitudinal from transverse optical modes is missing at Γ and rough near it.

Wall time and hardware
The phonons, the pair distributions and the neutron spectra together, in the learned potential, for S1401 (60 atoms in the cell): 128 s on one H100 and 20 CPU cores, both shared with up to five other calculations.
